# A search for the easiest sulfiding for S2: K3TaNbRuO9

Its self-consistent runs, the preliminary ones and those for corrections included. Energies and band edges depend on the cutoff and k-points, and different programs and functionals share no zero
| Program | Functional | Cutoff (eV) | Cell | Å³/atom | k-points | Energy (eV) | Pressure (GPa) | Largest force (eV/Å) |
| --- | --- | --- | --- | --- | --- | --- | --- | --- |
| VASP | r2scan+rvv10 (spin) | 500 | K1Nb1O3 | 13.095 | 16 | −65.56003 |  | 0.2388 |
| VASP | r2scan+rvv10 | 600 | K1Nb1O3 | 12.877 | 12 | −65.57891 | 0.092 | 0.0191 |
| VASP | r2scan+rvv10 | 600 | K1Nb1O3 | 12.877 | 58 | −65.58123 | 0.087 | 0.0522 |
| VASP | r2scan+rvv10 (spin) | 500 | K4Ru4O12 | 12.959 | 8 | −230.00231 |  | 1.0168 |
| VASP | r2scan+rvv10 | 600 | K4Ru4O12 | 12.900 | 8 | −230.11108 | −0.011 | 0.0075 |
| VASP | r2scan+rvv10 | 600 | K4Ru4O12 | 12.900 | 21 | −230.07662 | 0.029 | 0.0884 |
| VASP | r2scan+rvv10 (spin) | 500 | K4Ru4O12 | 12.900 | 10 | −229.99069 |  | 0.1852 |
| VASP | r2scan+rvv10 | 500 | K4Ru4O12 | 12.900 | 10 | −229.99069 |  | 0.1873 |
| VASP | r2scan+rvv10 (spin) | 500 | K4Ru4O12 | 12.900 | 10 | −230.72428 |  | 1.0348 |
| VASP | r2scan+rvv10 (spin) | 500 | K4Ru4O12 | 12.900 | 10 | −230.32019 |  | 1.1472 |
| VASP | r2scan+rvv10 (spin) | 500 | K4Ru4O12 | 12.900 | 10 | −229.99069 |  | 0.1865 |
| VASP | r2scan+rvv10 (spin) | 500 | K8Ru8O24 | 12.900 | 16 | −460.47542 |  | 1.5211 |
| VASP | r2scan+rvv10 | 500 | K4Ru4O12 | 12.900 | 14 | −230.01980 |  | 0.0838 |
| VASP | r2scan+rvv10 (spin) | 500 | K8Ru8O24 | 12.900 | 16 | −460.03873 |  | 0.0813 |
| VASP | r2scan+rvv10 (spin) | 600 | K4Ru4O12 | 12.961 | 8 | −230.53245 | −0.061 | 0.0338 |
| VASP | r2scan+rvv10 (spin) | 600 | K4Ru4O12 | 12.995 | 6 | −230.86012 | −0.007 | 0.0162 |
| VASP | r2scan+rvv10 (spin) | 600 | K8Ru8O24 | 13.038 | 6 | −460.95816 | 0.028 | 0.0076 |
| VASP | r2scan+rvv10 (spin) | 500 | K1Ta1O3 | 12.738 | 10 | −91.10489 |  | 0.0000 |
| VASP | r2scan+rvv10 | 600 | K1Ta1O3 | 12.627 | 8 | −91.10720 | 0.061 | 0.0000 |
| VASP | r2scan+rvv10 | 600 | K1Ta1O3 | 12.627 | 28 | −91.11709 | 0.030 | 0.0000 |
| VASP | r2scan+rvv10 | 600 | S1H2 | 650.000 | 1 | −14.82476 | −0.001 | 0.0001 |
| VASP | r2scan+rvv10 | 600 | S1H2 | 650.000 | 1 | −14.82476 | −0.001 | 0.0002 |
| VASP | r2scan+rvv10 | 600 | O1H2 | 650.000 | 1 | −15.06426 | −0.002 | 0.0012 |
| VASP | r2scan+rvv10 | 600 | O1H2 | 650.000 | 1 | −15.06427 | −0.002 | 0.0012 |
| VASP | r2scan+rvv10 (spin) | 500 | Ru4S8 | 14.992 | 6 | −170.88423 |  | 0.0163 |
| VASP | r2scan+rvv10 | 600 | Ru4S8 | 14.782 | 6 | −170.96520 | −0.004 | 0.0022 |
| VASP | r2scan+rvv10 | 600 | Ru4S8 | 14.782 | 15 | −170.97122 | −0.030 | 0.0018 |
| VASP | r2scan+rvv10 | 600 | Ru4S8 | 14.782 | 12 | −170.97132 | −0.029 | 0.0016 |
| VASP | r2scan+rvv10 (spin) | 500 | K8S4O16 | 15.361 | 6 | −247.31934 |  | 0.0981 |
| VASP | r2scan+rvv10 | 600 | K8S4O16 | 14.863 | 5 | −247.46125 | 0.054 | 0.0053 |
| VASP | r2scan+rvv10 | 600 | K8S4O16 | 14.863 | 16 | −247.46130 | 0.029 | 0.0070 |
| VASP | r2scan+rvv10 (spin) | 500 | K4Ta8O22 | 12.392 | 4 | −669.77769 |  | 0.0743 |
| VASP | r2scan+rvv10 | 600 | K4Ta8O22 | 12.300 | 4 | −669.82407 | 0.037 | 0.0143 |
| VASP | r2scan+rvv10 | 600 | K4Ta8O22 | 12.300 | 10 | −669.82585 | 0.022 | 0.0150 |
| VASP | r2scan+rvv10 (spin) | 500 | K4Nb20O52 | 13.663 | 4 | −1072.39743 |  | 0.2212 |
| VASP | r2scan+rvv10 | 600 | K4Nb20O52 | 13.397 | 3 | −1072.79423 | 0.070 | 0.0166 |
| VASP | r2scan+rvv10 | 600 | K4Nb20O52 | 13.397 | 12 | −1072.79999 | 0.086 | 0.0143 |
| VASP | r2scan+rvv10 (spin) | 500 | K2Ta1Nb1O6 | 12.782 | 12 | −156.63288 |  | 0.0736 |
| VASP | r2scan+rvv10 | 600 | K2Ta1Nb1O6 | 12.655 | 9 | −156.63969 | 0.014 | 0.0073 |
| VASP | r2scan+rvv10 | 600 | K2Ta1Nb1O6 | 12.655 | 30 | −156.66327 | 0.000 | 0.0042 |
| VASP | r2scan+rvv10 (spin) | 500 | K4Ta3Nb1O12 | 12.767 | 5 | −338.87024 |  | 0.0249 |
| VASP | r2scan+rvv10 | 600 | K4Ta3Nb1O12 | 12.642 | 4 | −338.79997 | 0.046 | 0.0093 |
| VASP | r2scan+rvv10 | 600 | K4Ta3Nb1O12 | 12.642 | 16 | −338.89680 | 0.005 | 0.0047 |
